# The filling of voids for S32: TlAgAs3AuO9

Its self-consistent runs, the preliminary ones and those for corrections included. Energies and band edges depend on the cutoff and k-points, and different programs and functionals share no zero
| Program | Functional | Cutoff (eV) | Cell | Å³/atom | k-points | Energy (eV) | Pressure (GPa) | Largest force (eV/Å) |
| --- | --- | --- | --- | --- | --- | --- | --- | --- |
| VASP | r2scan+rvv10 (spin) | 500 | Tl2Ag2Au2As6O18 | 12.942 | 8 | −463.55877 |  | 0.0195 |
| VASP | r2scan+rvv10 | 600 | Tl2Ag2Au2As6O18 | 12.936 | 4 | −463.59757 | −0.026 | 0.0035 |
| VASP | r2scan+rvv10 (spin) | 500 | Tl2Ag2Au2As6O18H2 | 12.979 | 7 | −470.28270 |  | 1.2812 |
| VASP | r2scan+rvv10 | 600 | Tl2Ag2Au2As6O18H2 | 12.943 | 4 | −470.38066 | 0.004 | 0.0315 |
| VASP | r2scan+rvv10 (spin) | 500 | Tl2Ag2Au2As6O18H1 | 12.713 | 10 | −466.15964 |  | 1.3994 |
| VASP | r2scan+rvv10 | 600 | Tl2Ag2Au2As6O18H1 | 12.827 | 13 | −466.31815 | −0.009 | 0.0069 |
| VASP | r2scan+rvv10 (spin) | 500 | Tl2Ag2Au2As6O18H2 | 12.943 | 7 | −470.33938 |  | 0.0832 |
| VASP | r2scan+rvv10 | 600 | Tl2Ag2Au2As6O18H2 | 12.939 | 7 | −470.39124 | 0.006 | 0.0152 |
| VASP | r2scan+rvv10 | 600 | Tl2Ag2Au2As6O18H2 | 12.939 | 20 | −470.39118 | −0.001 | 0.0152 |
| VASP | r2scan+rvv10 (spin) | 500 | Ag1Au3 | 17.686 | 10 | −167.12751 |  | 0.0000 |
| VASP | r2scan+rvv10 | 600 | Ag1Au3 | 17.173 | 10 | −167.26592 | −0.049 | 0.0000 |
| VASP | r2scan+rvv10 (spin) | 500 | Ag1Au3 | 17.173 | 28 | −167.25252 |  | 0.0000 |
| VASP | r2scan+rvv10 | 500 | Ag1Au3 | 17.173 | 28 | −167.25252 |  | 0.0000 |
| VASP | r2scan+rvv10 | 600 | Ag1Au3 | 17.173 | 70 | −167.28476 | −0.105 | 0.0000 |
| VASP | r2scan+rvv10 (spin) | 500 | Ag2As2O6 | 11.935 | 10 | −111.01856 |  | 0.0536 |
| VASP | r2scan+rvv10 | 600 | Ag2As2O6 | 11.796 | 10 | −111.06382 | −0.018 | 0.0088 |
| VASP | r2scan+rvv10 | 600 | Ag2As2O6 | 11.796 | 36 | −111.06503 | −0.004 | 0.0078 |
| VASP | r2scan+rvv10 | 600 | Ag2As2O6 | 11.796 | 35 | −111.06518 | −0.006 | 0.0077 |
| VASP | r2scan+rvv10 (spin) | 500 | As4O12Tl2 | 12.774 | 8 | −254.77823 |  | 0.0835 |
| VASP | r2scan+rvv10 | 600 | As4O12Tl2 | 12.585 | 8 | −254.80354 | −0.042 | 0.0147 |
| VASP | r2scan+rvv10 | 600 | As4O12Tl2 | 12.585 | 17 | −254.80524 | −0.008 | 0.0312 |
| VASP | r2scan+rvv10 (spin) | 500 | Tl4H4As8O24 | 14.226 | 6 | −527.12376 |  | 0.1072 |
| VASP | r2scan+rvv10 | 600 | Tl4H4As8O24 | 13.650 | 4 | −527.28414 | 0.025 | 0.0199 |
| VASP | r2scan+rvv10 | 600 | Tl4H4As8O24 | 13.650 | 16 | −527.28470 | −0.014 | 0.0204 |
| VASP | r2scan+rvv10 (spin) | 500 | Tl1H3As4O12 | 12.723 | 13 | −213.85444 |  | 0.2066 |
| VASP | r2scan+rvv10 | 600 | Tl1H3As4O12 | 12.096 | 7 | −213.93259 | 0.025 | 0.0137 |
| VASP | r2scan+rvv10 | 600 | Tl1H3As4O12 | 12.096 | 50 | −213.93236 | −0.011 | 0.0132 |
| VASP | r2scan+rvv10 | 600 | Tl2Ag2Au2As6O18H2 | 12.939 | 10 | −470.39149 | 0.001 | 0.0180 |
